# Phonons of S2033 in DFT: Si3SnGeO9

Calculated with VASP (r²SCAN+rVV10) and phonopy.

## The displacements

| Run | Atom | Displacement (Å) | Energy above the undisplaced cell (meV) | Restoring force over displacement (eV/Å²) | Electronic steps |
| --- | --- | --- | --- | --- | --- |
| 1 | O 1 | 0.0000 −0.0200 0.0000 | 4.45 | 21.246 | 19 |
| 2 | O 1 | −0.0158 −0.0100 −0.0072 | 4.41 | 22.497 | 12 |
| 3 | O 1 | 0.0119 0.0092 −0.0132 | 1.96 | 9.670 | 13 |
| 4 | O 15 | 0.0000 −0.0200 0.0000 | 2.60 | 12.908 | 12 |
| 5 | O 15 | −0.0158 −0.0100 −0.0072 | 3.99 | 19.984 | 40 |
| 6 | O 15 | 0.0119 0.0092 −0.0132 | 5.33 | 26.543 | 12 |
| 7 | O 22 | 0.0000 −0.0200 0.0000 | 3.85 | 20.063 | 11 |
| 8 | O 22 | −0.0158 −0.0100 −0.0072 | 2.93 | 14.754 | 14 |
| 9 | O 22 | 0.0119 0.0092 −0.0132 | 6.92 | 34.388 | 14 |
| 10 | O 43 | 0.0000 −0.0200 0.0000 | 6.73 | 34.246 | 14 |
| 11 | O 43 | −0.0158 −0.0100 −0.0072 | 2.13 | 10.903 | 12 |
| 12 | O 43 | 0.0119 0.0092 −0.0132 | 1.70 | 7.925 | 13 |
| 13 | O 50 | −0.0158 −0.0100 −0.0072 | 7.62 | 37.545 | 12 |
| 14 | O 50 | 0.0119 0.0092 −0.0132 | 1.52 | 7.770 | 12 |
| 15 | Si 64 | −0.0158 −0.0100 −0.0072 | 8.92 | 45.281 | 14 |
| 16 | Si 64 | 0.0119 0.0092 −0.0132 | 8.53 | 42.152 | 12 |
| 17 | Si 71 | 0.0000 −0.0200 0.0000 | 8.58 | 42.431 | 14 |
| 18 | Si 71 | −0.0158 −0.0100 −0.0072 | 8.70 | 43.623 | 12 |
| 19 | Si 71 | 0.0119 0.0092 −0.0132 | 9.45 | 47.064 | 14 |
| 20 | Ge 85 | −0.0158 −0.0100 −0.0072 | 5.82 | 27.797 | 12 |
| 21 | Ge 85 | 0.0119 0.0092 −0.0132 | 5.53 | 27.950 | 12 |
| 22 | Sn 92 | −0.0158 −0.0100 −0.0072 | 1.25 | 5.854 | 12 |
| 23 | Sn 92 | 0.0119 0.0092 −0.0132 | 0.86 | 4.627 | 12 |
| 24 | O 1 | 0.0000 0.0200 0.0000 | 4.35 | 22.122 | 12 |
| 25 | O 1 | 0.0158 0.0100 0.0072 | 4.53 | 22.225 | 12 |
| 26 | O 1 | −0.0119 −0.0092 0.0132 | 1.88 | 9.495 | 13 |
| 27 | O 15 | 0.0000 0.0200 0.0000 | 2.55 | 12.681 | 12 |
| 28 | O 15 | 0.0158 0.0100 0.0072 | 3.89 | 19.354 | 40 |
| 29 | O 15 | −0.0119 −0.0092 0.0132 | 5.52 | 28.024 | 19 |
| 30 | O 22 | 0.0000 0.0200 0.0000 | 4.26 | 20.456 | 12 |
| 31 | O 22 | 0.0158 0.0100 0.0072 | 3.09 | 15.208 | 13 |
| 32 | O 22 | −0.0119 −0.0092 0.0132 | 6.76 | 33.991 | 13 |
| 33 | O 43 | 0.0000 0.0200 0.0000 | 6.69 | 32.716 | 12 |
| 34 | O 43 | 0.0158 0.0100 0.0072 | 2.30 | 11.099 | 12 |
| 35 | O 43 | −0.0119 −0.0092 0.0132 | 1.47 | 7.853 | 11 |
| 36 | O 50 | 0.0158 0.0100 0.0072 | 7.72 | 39.057 | 13 |
| 37 | O 50 | −0.0119 −0.0092 0.0132 | 1.63 | 7.851 | 12 |
| 38 | Si 64 | 0.0158 0.0100 0.0072 | 8.90 | 43.750 | 13 |
| 39 | Si 64 | −0.0119 −0.0092 0.0132 | 8.40 | 42.478 | 12 |
| 40 | Si 71 | 0.0000 0.0200 0.0000 | 8.62 | 43.493 | 14 |
| 41 | Si 71 | 0.0158 0.0100 0.0072 | 8.46 | 42.182 | 12 |
| 42 | Si 71 | −0.0119 −0.0092 0.0132 | 9.39 | 47.124 | 12 |
| 43 | Ge 85 | 0.0158 0.0100 0.0072 | 5.50 | 28.251 | 12 |
| 44 | Ge 85 | −0.0119 −0.0092 0.0132 | 5.78 | 28.660 | 12 |
| 46 | Sn 92 | −0.0119 −0.0092 0.0132 | 1.06 | 4.826 | 12 |

## The run that the report quotes

```
DAV:   8    -0.105583116755E+04   -0.16395E-04   -0.30586E-04  1680   0.816E-02    0.269E-01
DAV:   9    -0.105583078273E+04    0.38482E-03   -0.75820E-04  1584   0.271E-01    0.672E-02
DAV:  10    -0.105583071794E+04    0.64797E-04   -0.26268E-04  1656   0.935E-02    0.859E-02
DAV:  11    -0.105583071209E+04    0.58511E-05   -0.15679E-05   808   0.254E-02    0.844E-02
DAV:  12    -0.105583070637E+04    0.57143E-05   -0.76474E-06   744   0.213E-02    0.671E-02
DAV:  13    -0.105583069799E+04    0.83857E-05   -0.28231E-06   672   0.533E-02    0.110E-02
DAV:  14    -0.105583070075E+04   -0.27657E-05   -0.26402E-06   648   0.206E-02
   1 F= -.10558307E+04 E0= -.10558307E+04  d E =-.345039E-24
```

```
  FREE ENERGIE OF THE ION-ELECTRON SYSTEM (eV)
  ---------------------------------------------------
  free  energy   TOTEN  =     -1055.83070075 eV

  energy  without entropy=    -1055.83070075  energy(sigma->0) =    -1055.83070075
 POSITION                                       TOTAL-FORCE (eV/Angst)
 -----------------------------------------------------------------------------------
     -4.39875     -3.43642     -2.40383        -0.009457     -0.009312     -0.003816
      1.00211     -9.06054     -6.43541        -0.007162      0.000914     -0.006923
     -0.83050     -9.06054     -2.40364        -0.008279      0.010701     -0.007986
      4.57036     -3.43642     -6.43523        -0.006585      0.006803     -0.001247
     -6.13439     -9.06054     -6.43579        -0.011471      0.001378     -0.009445
     -0.73353     -3.43642    -10.46737        -0.013978      0.006346     -0.001690
     -2.56614     -3.43642     -6.43560        -0.009318      0.001249     -0.002341
     -0.80818     -9.06054     -9.69205         0.010357     -0.001561      0.005760
     -2.64078     -9.06054     -5.66027         0.011315      0.008488      0.005704
      2.76007     -3.43642     -9.69186         0.041831      0.290481     -0.221166
      0.92746     -3.43642     -5.66009         0.007461      0.004291      0.003096
     -0.90514     -3.43642     -1.62832         0.006742      0.001953      0.003341
      4.49571      2.18770     -5.65990         0.007493      0.001433      0.003580
     -6.20903    -14.68466     -5.66046         0.008770     -0.001188      0.007962
     -6.42953    -13.27521     -3.38606        -0.003464     -0.015656      0.002539
     -1.02867     -7.65109     -7.41765        -0.000995     -0.006327     -0.000137
     -2.86128     -7.65109     -3.38588         0.051957      0.093919     -0.023758
      2.53958     -2.02697     -7.41746        -0.005169      0.020654      0.009177
      0.70697     -2.02697     -3.38569         0.000740     -0.004998     -0.002515
      6.10783      3.59715     -7.41728        -0.000151     -0.005471     -0.000734
     -4.59692    -13.27521     -7.41784         0.001055     -0.007161     -0.001252
     -6.46254     -4.79049     -3.40121         0.019781     -0.028724      0.013485
     -1.06168    -10.41461     -7.43280         0.008157     -0.006546     -0.004924
     -2.89429    -10.41461     -3.40103         0.023066     -0.016345     -0.007850
      2.50656     -4.79049     -7.43261         0.002129     -0.016658      0.013421
      0.67396     -4.79049     -3.40084         0.003044     -0.008135     -0.001894
      6.07481      0.83363     -7.43243        -0.001721     -0.010055     -0.000461
     -4.62993     -4.79049     -7.43299         0.005496     -0.006815      0.002209
      1.22260     -7.65109     -8.70981        -0.001964     -0.012732      0.002180
     -0.61001     -7.65109     -4.67804        -0.007328     -0.004482      0.004983
      4.79085     -2.02697     -8.70962         0.010355      0.018980     -0.000006
      2.95824     -2.02697     -4.67785         0.001350     -0.003099      0.000534
     -7.74651     -7.65109     -4.67841        -0.008943     -0.000981     -0.000550
     -2.34565     -2.02697     -8.71000         0.002530     -0.002720     -0.000919
     -4.17826    -13.27521     -4.67822         0.002037     -0.015101      0.000482
      1.25561      0.83363     -8.69466         0.007012     -0.031606     -0.015654
     -0.57699    -10.41461     -4.66289        -0.000631     -0.006738     -0.001187
      4.82386     -4.79049     -8.69447         0.014586     -0.020189      0.010141
      2.99126     -4.79049     -4.66270        -0.003555     -0.008293      0.002345
     -7.71349    -10.41461     -4.66326        -0.008381     -0.007681     -0.000940
     -2.31263     -4.79049     -8.69485        -0.006778     -0.007540     -0.000414
     -4.14524     -4.79049     -4.66307        -0.006934     -0.014665      0.010260
      2.36882     -0.88765    -10.18421        -0.108434      0.330641      0.114630
      0.53622     -0.88765     -6.15244        -0.004906     -0.002669      0.001492
     -1.29639     -0.88765     -2.12066         0.003293     -0.010720      0.004284
      4.10446     -6.51177     -6.15225        -0.002825     -0.007640      0.003283
     -6.60028    -12.13589     -6.15281        -0.007843     -0.008424     -0.001729
     -1.19943     -6.51177    -10.18439        -0.006673     -0.006051      0.002337
     -3.03203     -6.51177     -6.15262        -0.005203     -0.001275      0.006527
     -5.30389     -8.33091     -4.03214         0.062214      0.088093      0.082276
      0.09697     -2.70679     -8.06373        -0.003661      0.010504     -0.000511
     -1.73564     -2.70679     -4.03196        -0.000405      0.003352     -0.001053
      3.66521      2.91733     -8.06354        -0.000724      0.000229     -0.000244
      1.83261     -8.33091     -4.03177        -0.000236      0.004586     -0.000859
      0.00000     -8.33091      0.00000         0.001003      0.004822      0.001538
     -3.47128     -8.33091     -8.06392         0.000746      0.007133      0.000733
     -0.34229     -0.88765     -9.97502         0.035270      0.003064     -0.002690
     -2.17489    -12.13589     -5.94325         0.005287     -0.005096     -0.004303
     -4.00750    -12.13589     -1.91148         0.000542     -0.019481      0.000549
      1.39336     -6.51177     -5.94307         0.001829     -0.009723      0.000474
     -0.43925     -6.51177     -1.91129         0.002696     -0.004645     -0.003881
      4.96161     -0.88765     -5.94288         0.000696      0.000361     -0.007220
     -5.74314     -6.51177     -5.94344         0.006500      0.007416     -0.006711
      1.01327      0.04613    -10.07962        -0.086496      0.062131      0.015157
     -0.81934    -11.20211     -6.04784        -0.002033     -0.011507      0.007006
     -2.65195    -11.20211     -2.01607        -0.018090      0.022109     -0.007870
      2.74891     -5.57799     -6.04766        -0.000897     -0.004287     -0.008035
      0.91630     -5.57799     -2.01589         0.004530     -0.008237      0.002490
     -2.55498     -5.57799    -10.07980         0.004602     -0.008959      0.001801
     -4.38759     -5.57799     -6.04803        -0.004729     -0.014574     -0.014150
     -4.36207     -7.92090     -2.77406        -0.014129     -0.867089      0.055630
      1.03879     -2.31678     -6.80565         0.003607     -0.001502      0.002502
     -0.79382     -2.31678     -2.77387        -0.000827      0.008420      0.005126
      4.60704      3.30734     -6.80546        -0.000060      0.008765      0.003371
     -6.09771    -13.56502     -6.80602        -0.001499      0.008667      0.003171
     -0.69686     -7.94090    -10.83760        -0.000323      0.008638     -0.000026
     -2.52946     -7.94090     -6.80583        -0.000507     -0.001456      0.002761
     -0.84486     -2.31678     -9.32181        -0.001897     -0.017848      0.002137
     -2.67746     -2.31678     -5.29004        -0.000153      0.007689     -0.000159
      2.72339     -7.94090     -9.32163         0.005101      0.021344     -0.002854
      0.89079     -7.94090     -5.28986         0.003970      0.005951     -0.002151
     -0.94182     -7.94090     -1.25808        -0.001614     -0.000057     -0.000029
      4.45903     -2.31678     -5.28967        -0.003166     -0.003689     -0.003097
     -6.24571     -7.94090     -5.29023         0.011248     -0.006333      0.011578
     -5.30389     -3.49171     -4.03214         0.002561      0.042146      0.002241
      0.09697     -9.11583     -8.06373        -0.020186      0.027433      0.007621
     -1.73564     -9.11583     -4.03196        -0.030722     -0.022681      0.000888
      3.66521     -3.49171     -8.06354        -0.035129      0.004509     -0.087519
      1.83261     -3.49171     -4.03177         0.006107      0.016837     -0.009535
      0.00000     -3.49171      0.00000         0.015526      0.010718     -0.009284
     -3.47128     -3.49171     -8.06392         0.010053      0.010332      0.006979
     -5.30389    -11.39958     -4.03214         0.013261      0.045545      0.011989
      0.09697     -5.77545     -8.06373         0.006832      0.021138      0.000180
     -1.73564     -5.77545     -4.03196         0.021173      0.017827     -0.006011
      3.66521     -0.15133     -8.06354         0.031132      0.012597      0.043261
      1.83261     -0.15133     -4.03177        -0.002084      0.010207      0.000938
      0.00000     -0.15133      0.00000        -0.015567      0.010459     -0.009553
     -3.47128    -11.39958     -8.06392        -0.003762      0.013468      0.001139
 -----------------------------------------------------------------------------------
    total drift:                                0.005505      0.024982     -0.028264
```

## Frequencies at the wave vectors that the supercell holds, in THz

(0.429, −0.143, −0.143): 1.63 2.15 2.85 3.63 4.74 5.13 5.67 5.91 6.45 6.92 7.10 7.94 8.14 8.52 9.17 9.52 9.93 10.29 10.57 12.26 13.17 13.70 14.02 14.62 15.04 15.27 16.18 16.57 16.93 18.09 18.92 19.14 22.55 25.17 26.34 27.88 28.93 29.47 30.73 30.86 32.34 33.56

(0.143, 0.286, 0.286): 1.94 2.46 2.98 3.55 4.05 4.85 5.54 6.15 6.21 6.55 7.17 7.33 7.81 8.30 8.83 10.55 10.88 11.15 11.75 12.94 13.09 13.44 13.63 14.51 15.00 15.32 15.86 16.23 16.69 17.50 18.20 20.34 22.93 25.60 26.40 28.62 28.75 29.52 30.32 30.83 31.61 34.02

(−0.286, 0.429, 0.429): 1.98 2.37 2.85 3.47 3.78 4.95 5.67 6.17 6.59 6.80 7.42 7.55 7.82 8.41 9.18 9.45 10.04 11.03 11.16 12.34 13.23 13.75 14.14 14.72 15.37 15.55 15.76 16.59 16.99 18.01 18.10 20.30 22.24 24.80 27.05 27.85 28.54 30.08 30.29 30.82 31.91 33.97

Further known sources of error: the electrons' incomplete convergence.
